# Phonons of GeSF2 in DFT: Si3Ge3C10Se2S2N20F20

Calculated with VASP (r²SCAN+rVV10) and phonopy.

## The displacements

| Run | Atom | Displacement (Å) | Energy above the undisplaced cell (meV) | Restoring force over displacement (eV/Å²) | Electronic steps |
| --- | --- | --- | --- | --- | --- |
| 1 | F 1 | −0.0067 −0.0188 0.0000 | 0.79 | 5.009 | 13 |
| 2 | F 1 | −0.0200 0.0000 0.0000 | 0.27 | 1.525 | 13 |
| 3 | F 1 | −0.0067 0.0093 −0.0164 | 2.22 | 11.614 | 13 |
| 4 | F 13 | −0.0067 −0.0188 0.0000 | 4.93 | 25.285 | 13 |
| 5 | F 13 | −0.0200 0.0000 0.0000 | 0.25 | 1.491 | 11 |
| 6 | F 13 | −0.0067 0.0093 −0.0164 | 1.86 | 10.856 | 13 |
| 7 | S 25 | −0.0067 −0.0188 0.0000 | 1.26 | 6.670 | 11 |
| 8 | S 25 | −0.0200 0.0000 0.0000 | 3.49 | 17.700 | 11 |
| 9 | S 25 | −0.0067 0.0093 −0.0164 | 1.28 | 6.385 | 11 |
| 10 | Ge 37 | −0.0067 −0.0188 0.0000 | 6.51 | 32.460 | 11 |
| 11 | Ge 37 | −0.0200 0.0000 0.0000 | 4.37 | 21.213 | 10 |
| 12 | Ge 37 | −0.0067 0.0093 −0.0164 | 6.55 | 32.464 | 11 |
| 13 | F 1 | 0.0067 0.0188 0.0000 | 1.12 | 5.104 | 12 |
| 14 | F 1 | 0.0200 0.0000 0.0000 | 0.26 | 1.698 | 11 |
| 15 | F 1 | 0.0067 −0.0093 0.0164 | 2.40 | 12.102 | 11 |
| 16 | F 13 | 0.0067 0.0188 0.0000 | 4.59 | 22.947 | 11 |
| 17 | F 13 | 0.0200 0.0000 0.0000 | 0.26 | 1.643 | 12 |
| 18 | F 13 | 0.0067 −0.0093 0.0164 | 2.48 | 11.318 | 12 |
| 19 | S 25 | 0.0067 0.0188 0.0000 | 1.31 | 6.772 | 14 |
| 20 | S 25 | 0.0200 0.0000 0.0000 | 3.51 | 17.911 | 11 |
| 21 | S 25 | 0.0067 −0.0093 0.0164 | 1.14 | 6.330 | 11 |
| 22 | Ge 37 | 0.0067 0.0188 0.0000 | 6.05 | 30.517 | 13 |
| 23 | Ge 37 | 0.0200 0.0000 0.0000 | 4.23 | 21.841 | 11 |
| 24 | Ge 37 | 0.0067 −0.0093 0.0164 | 5.66 | 29.218 | 11 |

## The run that the report quotes

```
DAV:   5    -0.406124571348E+03    0.15406E-02   -0.82346E-03  6312   0.129E+00    0.234E-01
DAV:   6    -0.406124482949E+03    0.88398E-04   -0.48428E-03  6784   0.527E-01    0.180E-01
DAV:   7    -0.406124634671E+03   -0.15172E-03   -0.16610E-03  6336   0.200E-01    0.131E-01
DAV:   8    -0.406124584739E+03    0.49932E-04   -0.11828E-04  6064   0.212E-01    0.712E-02
DAV:   9    -0.406124561409E+03    0.23330E-04   -0.10915E-04  6576   0.752E-02    0.163E-02
DAV:  10    -0.406124560671E+03    0.73865E-06   -0.20712E-05  5920   0.503E-02    0.110E-02
DAV:  11    -0.406124560970E+03   -0.29897E-06   -0.17545E-06  2616   0.118E-02
   1 F= -.40612456E+03 E0= -.40612456E+03  d E =-.132195E-20
```

```
  FREE ENERGIE OF THE ION-ELECTRON SYSTEM (eV)
  ---------------------------------------------------
  free  energy   TOTEN  =      -406.12456097 eV

  energy  without entropy=     -406.12456097  energy(sigma->0) =     -406.12456097
 POSITION                                       TOTAL-FORCE (eV/Angst)
 -----------------------------------------------------------------------------------
     -6.90015     -1.20260     -4.31255        -0.003274     -0.008010     -0.001904
     -3.45008     -1.20260     -4.31255         0.000500     -0.007989     -0.003342
    -10.35023     -1.20260     -4.31255        -0.001094     -0.010457     -0.006417
    -10.35023     -6.02903     -4.31255         0.000051     -0.011308     -0.007389
     -6.90015     -6.02903     -4.31255        -0.003461     -0.012888     -0.019660
    -13.80031     -6.02903     -4.31255        -0.000737     -0.012965     -0.004496
     -6.90015     -3.62383     -0.06834        -0.002750      0.007352     -0.005671
     -3.45008     -3.62383     -0.06834        -0.000182      0.010711     -0.006819
    -10.35023     -3.62383     -0.06834        -0.001031      0.013216     -0.006951
    -10.35023     -8.45026     -0.06834         0.004241      0.005674     -0.013718
     -6.90015     -8.45026     -0.06834         0.000497      0.005259     -0.008039
     -3.45008     -8.45026     -0.06834        -0.012887     -0.067666      0.123776
     -6.90015     -3.76981     -2.97162        -0.003717     -0.003121     -0.015483
     -3.45008     -3.76981     -2.97162        -0.000384     -0.001741     -0.012151
    -10.35023     -3.76981     -2.97162        -0.000830     -0.000046     -0.014436
     -6.90015      1.05662     -2.97162        -0.002038     -0.003030     -0.015393
     -3.45008      1.05662     -2.97162        -0.000845     -0.002265     -0.015474
    -10.35023      1.05662     -2.97162        -0.002370     -0.005075     -0.016584
     -6.90015     -1.05662     -7.21582        -0.001889      0.014743     -0.010796
    -13.80031     -1.05662     -7.21582        -0.000384      0.005296     -0.013561
    -10.35023     -1.05662     -7.21582        -0.002770      0.000118     -0.012859
     -6.90015      3.76981     -7.21582         0.004158     -0.006869     -0.016488
     -3.45008      3.76981     -7.21582        -0.010855     -0.485107     -0.102676
    -10.35023      3.76981     -7.21582        -0.000305     -0.012416     -0.018906
     -5.17512     -3.48054     -5.76789        -0.095632     -0.063200     -0.070220
    -12.07527     -3.48054     -5.76789         0.005108     -0.005997      0.001399
     -8.62519     -3.48054     -5.76789         0.001584     -0.027111     -0.014650
     -5.17512      1.34589     -5.76789         0.001893      0.001143      0.008795
    -12.07527      1.34589     -5.76789        -0.005095     -0.000083      0.007900
     -8.62519      1.34589     -5.76789        -0.003756      0.000186      0.008403
     -5.17512     -1.34589     -1.52368        -0.001352     -0.000404      0.006138
     -1.72504     -1.34589     -1.52368        -0.001437     -0.002804      0.003589
     -8.62519     -1.34589     -1.52368        -0.003242     -0.002458      0.003287
     -8.62519     -6.17232     -1.52368        -0.001058     -0.000541      0.004411
     -5.17512     -6.17232     -1.52368        -0.004200     -0.001558      0.005626
    -12.07527     -6.17232     -1.52368        -0.001053     -0.001731      0.007427
     -6.90689     -4.19839     -6.91762         0.147952      0.635585      0.061695
    -13.80031     -4.17955     -6.91762        -0.021634      0.021346      0.034830
    -10.35023     -4.17955     -6.91762        -0.015023      0.019056      0.030060
     -6.90015      0.64688     -6.91762         0.000264     -0.017612      0.005800
    -13.80031      0.64688     -6.91762         0.004579     -0.019270      0.016485
    -10.35023      0.64688     -6.91762         0.013708      0.001308      0.009380
     -6.90015     -0.64688     -2.67342         0.007699      0.008162      0.012631
     -3.45008     -0.64688     -2.67342        -0.003330      0.005736      0.012827
    -10.35023     -0.64688     -2.67342         0.006012      0.012436      0.015297
    -10.35023     -5.47331     -2.67342        -0.001976      0.005243      0.015713
     -6.90015     -5.47331     -2.67342         0.008082      0.011788      0.027638
    -13.80031     -5.47331     -2.67342         0.004264      0.009365      0.010978
 -----------------------------------------------------------------------------------
    total drift:                                0.077324      0.053413     -0.105318
```

## Frequencies at the wave vectors that the supercell holds, in THz

(0.333, 0.333, 0.000): 1.27 1.78 2.04 2.17 2.24 2.50 3.55 3.59 4.41 4.46 5.49 5.54 7.32 7.49 7.76 7.88 11.76 11.81 13.41 13.60 20.54 20.69 20.80 21.03

(0.000, 0.500, 0.500): 1.54 1.54 1.71 1.71 2.25 2.25 2.57 2.57 3.66 3.66 4.88 4.88 5.85 5.85 7.81 7.81 12.30 12.30 12.60 12.60 20.95 20.95 21.81 21.81

(−0.333, 0.167, 0.500): 1.72 1.72 2.09 2.09 2.55 2.55 3.47 3.47 4.43 4.43 5.42 5.42 7.55 7.55 7.79 7.79 11.78 11.78 13.55 13.55 20.58 20.58 20.84 20.84

Further known sources of error: the phonons' missing dipole–dipole term.
